# Powder patterns and thermal motion: KAsPo3, polymorph S41

DFT here is VASP in r²SCAN+rVV10.

The nominal charges in KAsPo3 are K +1, As +5 and Po -2.

Conventional cell of polymorph S41 at 300 K, from DFT's static cell and PET-MAD's expansion by zero-point and thermal motion together
| Space group | a (Å) | b | c | α (°) | β | γ |
| --- | --- | --- | --- | --- | --- | --- |
| Cm | 25.766 | 6.618 | 9.085 | 90.0 | 91.1 | 90.0 |

Its highest X-ray peaks from 2θ = 3.1° to 70°, simulated for a wavelength of 1.5406 Å and lines 0.12° wide, each given by the reflection that adds the most at its top, and how far PET-MAD's own cell would shift that
| h k l | d (Å) | 2θ (°) | Peak's height (highest = 100) | Shift in 2θ (°) |
| --- | --- | --- | --- | --- |
| 4 0 0 | 6.440 | 13.74 | 59 | −0.17 |
| 0 2 0 | 3.309 | 26.92 | 100 | 0.20 |
| 8 0 0 | 3.220 | 27.68 | 91 | −0.34 |
| 2 0 −3 | 2.961 | 30.16 | 38 | −0.49 |
| 2 0 3 | 2.934 | 30.44 | 45 | −0.59 |
| 8 2 0 | 2.308 | 39.00 | 54 | −0.09 |

Mean square displacements in S41 at 300 K, in PET-MAD (Å²)
| K | As | Po |
| --- | --- | --- |
| 0.0389 | 0.0248 | 0.0263 |

Limits and warnings
Texture, absorption, anomalous scattering and diffuse scattering are left out. The thermal strain of S41 has less symmetry than DFT's Cm, and is averaged over that group. The part left out reaches 0.66% in one direction, against 2.02% for the whole strain, and would split some lines if it were real.
As relaxed in the potential, S41 has only the symmetry P1 within the tolerance used, so tensors' entries that DFT's Cm forbids, and small differences between its equal sites, shouldn't be trusted. This potential isn't exactly invariant under rotation, so that need not be a real distortion.
With the force constants interpolated between the supercell's own wave vectors, S41 has imaginary modes down to 0.28i THz, which are left out of any sum that meets them. At q = (0, 0, −1/2) in the conventional cell's reciprocal axes, interpolation gives 0.28i THz, and a supercell that holds that wave vector gives 0.27i THz. So the potential has a weak instability there, and values that hang on the lowest modes are unsure.
In S41 61% of the rms force at 300 K isn't harmonic, so its values at that temperature and above are rough.
For Po in S41 41% of the rms force isn't harmonic at 100 K, so that element's motion is rough from there.
No separate long-range electric term is added to the phonons, so the splitting of longitudinal from transverse optical modes is missing at Γ and rough near it.
No neutron scattering length is tabulated for Po in pymatgen, so there is no neutron pattern.

Potential
The potential here is PET-MAD (pet-mad-s v1.6.0), an open one that learned r²SCAN and covers these elements. It has no spin–orbit coupling, and no bar covers that. Po is given a mass of 208.98, and the heat and damage of radioactive decay are left out.
